# A shear to the peak of the stress for F3-1: Na4MnSiPt2Pb4CSeF36

Its self-consistent runs, the preliminary ones and those for corrections included. Energies and band edges depend on the cutoff and k-points, and different programs and functionals share no zero. A gap that is reported also takes in k-points off these meshes
| Program | Functional | Cutoff (eV) | Cell | Å³/atom | k-points | Energy (eV) | Band edges on its mesh (eV) | Pressure (GPa) | Largest force (eV/Å) |
| --- | --- | --- | --- | --- | --- | --- | --- | --- | --- |
| Our DFT code | r2scan+rvv10 (spin) | 500 | Na4Pb4Mn1Pt2Si1C1Se1F36 | 13.912 | 10 | −118116.06509 | 2.9672 5.5371 | −0.181 | 0.0882 |
| Our DFT code | r2scan+rvv10 (spin) | 500 | Na4Pb4Mn1Pt2Si1C1Se1F36 | 13.916 | 10 | −118116.06840 | 2.9772 5.5512 | −0.004 | 0.0086 |
| Our DFT code | r2scan+rvv10 (spin) | 500 | Na4Pb4Mn1Pt2Si1C1Se1F36 | 13.916 | 31 | −118116.06837 | 2.9776 5.5490 | −0.004 | 0.0086 |
| Our DFT code | r2scan+rvv10 (spin) | 500 | Na4Pb4Mn1Pt2Si1C1Se1F36 | 13.916 | 18 | −118116.06527 | 2.9783 5.5487 | −0.020 | 0.0010 |
| Our DFT code | r2scan+rvv10 (spin) | 500 | Na4Pb4Mn1Pt2Si1C1Se1F36 | 14.055 | 18 | −118116.05133 | 2.8801 5.4293 | −0.349 | 0.0016 |
| Our DFT code | r2scan+rvv10 (spin) | 500 | Na4Pb4Mn1Pt2Si1C1Se1F36 | 14.055 | 18 | −118116.05275 | 2.8711 5.4428 | −0.357 | 0.0007 |
| Our DFT code | r2scan+rvv10 (spin) | 500 | Na4Pb4Mn1Pt2Si1C1Se1F36 | 14.055 | 18 | −118116.05292 | 2.8765 5.4285 | −0.315 | 0.0018 |
| Our DFT code | r2scan+rvv10 (spin) | 500 | Na4Pb4Mn1Pt2Si1C1Se1F36 | 13.916 | 18 | −118116.06386 | 2.9738 5.5469 | −0.022 | 0.0019 |
| Our DFT code | r2scan+rvv10 (spin) | 500 | Na4Pb4Mn1Pt2Si1C1Se1F36 | 13.916 | 18 | −118116.06063 | 2.9773 5.5521 | −0.002 | 0.0021 |
| Our DFT code | r2scan+rvv10 (spin) | 500 | Na4Pb4Mn1Pt2Si1C1Se1F36 | 13.905 | 18 | −118116.06547 | 2.9853 5.5578 | 0.002 | 0.0022 |
| Our DFT code | r2scan+rvv10 (spin) | 500 | Na4Pb4Mn1Pt2Si1C1Se1F36 | 13.873 | 18 | −118116.01714 | 3.0167 5.5884 | 0.039 | 0.0019 |
| Our DFT code | r2scan+rvv10 (spin) | 500 | Na4Pb4Mn1Pt2Si1C1Se1F36 | 13.890 | 18 | −118116.01733 | 3.0034 5.5727 | 0.000 | 0.0022 |
| Our DFT code | r2scan+rvv10 (spin) | 500 | Na4Pb4Mn1Pt2Si1C1Se1F36 | 13.870 | 18 | −118115.86848 | 3.0419 5.6033 | 0.026 | 0.0020 |
| Our DFT code | r2scan+rvv10 (spin) | 500 | Na4Pb4Mn1Pt2Si1C1Se1F36 | 13.880 | 18 | −118115.86994 | 3.0375 5.5930 | 0.000 | 0.0019 |
| Our DFT code | r2scan+rvv10 (spin) | 500 | Na4Pb4Mn1Pt2Si1C1Se1F36 | 13.881 | 18 | −118115.87016 | 3.0381 5.5928 | −0.003 | 0.0020 |
| Our DFT code | r2scan+rvv10 (spin) | 500 | Na4Pb4Mn1Pt2Si1C1Se1F36 | 13.871 | 18 | −118115.65389 | 3.0744 5.6130 | 0.024 | 0.0020 |
| Our DFT code | r2scan+rvv10 (spin) | 500 | Na4Pb4Mn1Pt2Si1C1Se1F36 | 13.869 | 18 | −118115.65738 | 3.0826 5.6032 | 0.037 | 0.0009 |
| Our DFT code | r2scan+rvv10 (spin) | 500 | Na4Pb4Mn1Pt2Si1C1Se1F36 | 13.882 | 18 | −118115.65777 | 3.0698 5.5998 | −0.003 | 0.0012 |
| Our DFT code | r2scan+rvv10 (spin) | 500 | Na4Pb4Mn1Pt2Si1C1Se1F36 | 13.882 | 18 | −118115.42121 | 3.0886 5.5987 | 0.021 | 0.0019 |
| Our DFT code | r2scan+rvv10 (spin) | 500 | Na4Pb4Mn1Pt2Si1C1Se1F36 | 13.884 | 18 | −118115.42836 | 3.0871 5.5949 | 0.022 | 0.0023 |
| Our DFT code | r2scan+rvv10 (spin) | 500 | Na4Pb4Mn1Pt2Si1C1Se1F36 | 13.893 | 18 | −118115.43031 | 3.0775 5.5836 | 0.009 | 0.0010 |
| Our DFT code | r2scan+rvv10 (spin) | 500 | Na4Pb4Mn1Pt2Si1C1Se1F36 | 13.896 | 18 | −118115.43041 | 3.0746 5.5810 | 0.001 | 0.0017 |
| Our DFT code | r2scan+rvv10 (spin) | 500 | Na4Pb4Mn1Pt2Si1C1Se1F36 | 13.881 | 18 | −118115.76977 | 3.0558 5.5971 | −0.012 | 0.0024 |
| Our DFT code | r2scan+rvv10 (spin) | 500 | Na4Pb4Mn1Pt2Si1C1Se1F36 | 13.874 | 18 | −118115.77075 | 3.0645 5.5995 | 0.003 | 0.0018 |
| Our DFT code | r2scan+rvv10 (spin) | 500 | Na4Pb4Mn1Pt2Si1C1Se1F36 | 13.876 | 18 | −118115.77061 | 3.0623 5.5993 | −0.002 | 0.0020 |
| Our DFT code | r2scan+rvv10 (spin) | 500 | Na4Pb4Mn1Pt2Si1C1Se1F36 | 13.889 | 18 | −118115.54052 | 3.0735 5.5903 | −0.004 | 0.0012 |
| Our DFT code | r2scan+rvv10 (spin) | 500 | Na4Pb4Mn1Pt2Si1C1Se1F36 | 13.890 | 18 | −118115.54010 | 3.0739 5.5921 | −0.008 | 0.0019 |
| Our DFT code | r2scan+rvv10 (spin) | 500 | Na4Pb4Mn1Pt2Si1C1Se1F36 | 13.886 | 18 | −118115.53987 | 3.0770 5.5954 | −0.001 | 0.0013 |
| Our DFT code | r2scan+rvv10 (spin) | 500 | Na4Pb4Mn1Pt2Si1C1Se1F36 | 13.891 | 18 | −118115.48172 | 3.0749 5.5874 | −0.016 | 0.0022 |
| Our DFT code | r2scan+rvv10 (spin) | 500 | Na4Pb4Mn1Pt2Si1C1Se1F36 | 13.880 | 18 | −118115.48047 | 3.0849 5.6000 | 0.005 | 0.0018 |
